# A search for the whole electrode reaction for F1-1: Ti2Si3Se9O

Its self-consistent runs, the preliminary ones and those for corrections included. Energies and band edges depend on the cutoff and k-points, and different programs and functionals share no zero
| Program | Functional | Cutoff (eV) | Cell | Å³/atom | k-points | Energy (eV) | Pressure (GPa) | Largest force (eV/Å) |
| --- | --- | --- | --- | --- | --- | --- | --- | --- |
| VASP | r2scan+rvv10 (spin) | 500 | Si3O6 | 12.652 | 13 | −88.07432 |  | 0.0494 |
| VASP | r2scan+rvv10 | 600 | Si3O6 | 12.206 | 7 | −88.09408 | −0.076 | 0.0245 |
| VASP | r2scan+rvv10 | 600 | Si3O6 | 12.206 | 27 | −88.09413 | −0.072 | 0.0242 |
| VASP | r2scan+rvv10 (spin) | 500 | Si4Se8 | 28.550 | 8 | −154.07810 |  | 0.0555 |
| VASP | r2scan+rvv10 | 600 | Si4Se8 | 26.766 | 6 | −154.13679 | 0.024 | 0.0062 |
| VASP | r2scan+rvv10 | 600 | Si4Se8 | 26.777 | 6 | −154.13683 | −0.001 | 0.0019 |
| VASP | r2scan+rvv10 | 600 | Si4Se8 | 26.777 | 24 | −154.15522 | 0.007 | 0.0140 |
| VASP | r2scan+rvv10 (spin) | 500 | Ti1Se2 | 23.178 | 12 | −47.06213 |  | 0.1038 |
| VASP | r2scan+rvv10 | 600 | Ti1Se2 | 22.081 | 24 | −47.12105 | −0.026 | 0.0028 |
| VASP | r2scan+rvv10 (spin) | 500 | Ti1Se2 | 22.081 | 50 | −47.12817 |  | 0.0395 |
| VASP | r2scan+rvv10 | 500 | Ti1Se2 | 22.081 | 50 | −47.12817 |  | 0.0394 |
| VASP | r2scan+rvv10 | 600 | Ti1Se2 | 22.081 | 202 | −47.13847 | 0.206 | 0.0522 |
| VASP | r2scan+rvv10 (spin) | 500 | Si2Se4 | 31.674 | 8 | −76.92326 |  | 0.0597 |
| VASP | r2scan+rvv10 | 600 | Si2Se4 | 28.003 | 8 | −76.99636 | 0.027 | 0.0018 |
| VASP | r2scan+rvv10 | 600 | Si2Se4 | 28.027 | 8 | −76.99661 | 0.007 | 0.0023 |
| VASP | r2scan+rvv10 | 600 | Si2Se4 | 28.027 | 27 | −76.99295 | 0.039 | 0.0080 |
| VASP | r2scan+rvv10 (spin) | 500 | Li2O1 | 7.961 | 16 | −19.90133 |  | 0.0000 |
| VASP | r2scan+rvv10 | 600 | Li2O1 | 7.968 | 10 | −19.90801 | 0.002 | 0.0000 |
| VASP | r2scan+rvv10 | 600 | Li2O1 | 7.968 | 35 | −19.90823 | 0.003 | 0.0000 |
| VASP | r2scan+rvv10 (spin) | 500 | Li2Se1 | 17.959 | 10 | −26.54861 |  | 0.0000 |
| VASP | r2scan+rvv10 | 600 | Li2Se1 | 17.710 | 8 | −26.54874 | −0.004 | 0.0000 |
| VASP | r2scan+rvv10 | 600 | Li2Se1 | 17.710 | 20 | −26.55889 | −0.231 | 0.0000 |
| VASP | r2scan+rvv10 (spin) | 500 | Li30Si8 | 15.609 | 3 | −200.65384 |  | 0.0386 |
| VASP | r2scan+rvv10 | 600 | Li30Si8 | 15.679 | 4 | −200.87439 | 0.052 | 0.0097 |
| VASP | r2scan+rvv10 | 600 | Li30Si8 | 15.679 | 10 | −200.82317 | −0.058 | 0.0156 |
| VASP | r2scan+rvv10 (spin) | 500 | Ti20Si16 | 15.118 | 4 | −467.06467 |  | 0.1577 |
| VASP | r2scan+rvv10 | 600 | Ti20Si16 | 15.006 | 6 | −467.30257 | 0.060 | 0.0135 |
| VASP | r2scan+rvv10 (spin) | 500 | Ti20Si16 | 15.006 | 12 | −467.03592 |  | 0.0390 |
| VASP | r2scan+rvv10 | 500 | Ti20Si16 | 15.006 | 12 | −467.03593 |  | 0.0387 |
| VASP | r2scan+rvv10 | 600 | Ti20Si16 | 15.006 | 18 | −467.34270 | 0.056 | 0.0415 |
